# A search for the easiest sulfiding for F1-1: K2TlAgHg2Sb6O18

Its self-consistent runs, the preliminary ones and those for corrections included. Energies and band edges depend on the cutoff and k-points, and different programs and functionals share no zero
| Program | Functional | Cutoff (eV) | Cell | Å³/atom | k-points | Energy (eV) | Pressure (GPa) | Largest force (eV/Å) |
| --- | --- | --- | --- | --- | --- | --- | --- | --- |
| VASP | r2scan+rvv10 (spin) | 500 | Ag6Hg2 | 18.303 | 9 | −209.60367 |  | 0.0257 |
| VASP | r2scan+rvv10 | 600 | Ag6Hg2 | 17.900 | 12 | −210.14718 | 0.044 | 0.0015 |
| VASP | r2scan+rvv10 (spin) | 500 | Ag6Hg2 | 17.900 | 24 | −209.84888 |  | 0.0393 |
| VASP | r2scan+rvv10 | 500 | Ag6Hg2 | 17.900 | 24 | −209.84888 |  | 0.0334 |
| VASP | r2scan+rvv10 | 600 | Ag6Hg2 | 17.900 | 40 | −209.99710 | 0.100 | 0.0469 |
| VASP | r2scan+rvv10 (spin) | 500 | Hg4Sb4O14 | 12.825 | 3 | −403.93279 |  | 0.0116 |
| VASP | r2scan+rvv10 | 600 | Hg4Sb4O14 | 12.697 | 3 | −403.98302 | −0.025 | 0.0071 |
| VASP | r2scan+rvv10 | 600 | Hg4Sb4O14 | 12.697 | 8 | −403.99378 | 0.045 | 0.0056 |
| VASP | r2scan+rvv10 | 600 | Hg4Sb4O14 | 12.697 | 8 | −403.99379 | 0.044 | 0.0058 |
| VASP | r2scan+rvv10 (spin) | 500 | K2Sb10O26 | 13.187 | 7 | −481.03727 |  | 0.1087 |
| VASP | r2scan+rvv10 | 600 | K2Sb10O26 | 13.044 | 5 | −481.06710 | 0.128 | 0.0309 |
| VASP | r2scan+rvv10 | 600 | K2Sb10O26 | 13.044 | 22 | −481.07710 | 0.097 | 0.0226 |
| VASP | r2scan+rvv10 (spin) | 500 | K12Sb12O36 | 14.912 | 4 | −719.39823 |  | 0.0498 |
| VASP | r2scan+rvv10 | 600 | K12Sb12O36 | 14.712 | 2 | −719.47347 | 0.076 | 0.0166 |
| VASP | r2scan+rvv10 | 600 | K12Sb12O36 | 14.712 | 6 | −719.48728 | −0.084 | 0.0076 |
| VASP | r2scan+rvv10 (spin) | 500 | Tl2Sb2O6 | 18.069 | 8 | −204.62091 |  | 0.0560 |
| VASP | r2scan+rvv10 | 600 | Tl2Sb2O6 | 17.316 | 5 | −204.64824 | 0.068 | 0.0054 |
| VASP | r2scan+rvv10 | 600 | Tl2Sb2O6 | 17.316 | 35 | −204.64896 | 0.049 | 0.0064 |
| VASP | r2scan+rvv10 (spin) | 500 | Sb4O8 | 12.907 | 13 | −166.10136 |  | 0.0462 |
| VASP | r2scan+rvv10 | 600 | Sb4O8 | 12.714 | 12 | −166.12667 | −0.065 | 0.0104 |
| VASP | r2scan+rvv10 | 600 | Sb4O8 | 12.714 | 42 | −166.12369 | −0.063 | 0.0106 |
| VASP | r2scan+rvv10 (spin) | 500 | K8Ag4Sb12O36 | 14.508 | 4 | −748.96908 |  | 0.1043 |
| VASP | r2scan+rvv10 | 600 | K8Ag4Sb12O36 | 14.277 | 2 | −749.11025 | 0.011 | 0.0065 |
| VASP | r2scan+rvv10 | 600 | K8Ag4Sb12O36 | 14.277 | 6 | −749.13553 | 0.001 | 0.0111 |
| VASP | r2scan+rvv10 | 600 | S1H2 | 650.000 | 1 | −14.82476 | −0.001 | 0.0001 |
| VASP | r2scan+rvv10 | 600 | O1H2 | 650.000 | 1 | −15.06425 | −0.002 | 0.0013 |
| VASP | r2scan+rvv10 | 600 | O1H2 | 650.000 | 1 | −15.06426 | −0.002 | 0.0012 |
| VASP | r2scan+rvv10 (spin) | 500 | Tl1Hg15 | 27.606 | 6 | −782.81594 |  | 0.0606 |
| VASP | r2scan+rvv10 | 600 | Tl1Hg15 | 25.858 | 8 | −783.14064 | 0.036 | 0.0158 |
| VASP | r2scan+rvv10 (spin) | 500 | Tl1Hg15 | 25.858 | 10 | −783.08925 |  | 0.0182 |
| VASP | r2scan+rvv10 | 500 | Tl1Hg15 | 25.858 | 10 | −783.08924 |  | 0.0184 |
| VASP | r2scan+rvv10 | 600 | Tl1Hg15 | 25.858 | 21 | −783.16100 | −0.046 | 0.0265 |
| VASP | r2scan+rvv10 (spin) | 500 | Sb8O12 | 16.799 | 8 | −300.57748 |  | 0.0758 |
| VASP | r2scan+rvv10 | 600 | Sb8O12 | 16.346 | 6 | −300.61842 | 0.070 | 0.0172 |
| VASP | r2scan+rvv10 | 600 | Sb8O12 | 16.346 | 18 | −300.62721 | 0.040 | 0.0163 |
| VASP | r2scan+rvv10 (spin) | 500 | Tl4Hg6S8 | 27.059 | 6 | −570.63430 |  | 0.0488 |
| VASP | r2scan+rvv10 | 600 | Tl4Hg6S8 | 25.444 | 4 | −570.80437 | 0.051 | 0.0125 |
| VASP | r2scan+rvv10 | 600 | Tl4Hg6S8 | 25.444 | 18 | −570.81181 | 0.099 | 0.0284 |
| VASP | r2scan+rvv10 (spin) | 500 | K8S4O16 | 15.361 | 6 | −247.31934 |  | 0.0981 |
| VASP | r2scan+rvv10 | 600 | K8S4O16 | 14.867 | 5 | −247.46121 | 0.055 | 0.0065 |
| VASP | r2scan+rvv10 | 600 | K8S4O16 | 14.867 | 16 | −247.46129 | 0.018 | 0.0074 |
